# Phonons of CaO2 in DFT: Ca9Ge4Kr5O27

Calculated with VASP (r²SCAN+rVV10) and phonopy.

## The displacements

| Run | Atom | Displacement (Å) | Energy above the undisplaced cell (meV) | Restoring force over displacement (eV/Å²) | Electronic steps |
| --- | --- | --- | --- | --- | --- |
| 1 | O 1 | 0.0130 −0.0102 −0.0113 | 1.92 | 9.738 | 10 |
| 2 | O 1 | 0.0130 0.0102 −0.0113 | 4.27 | 21.751 | 9 |
| 3 | O 1 | 0.0137 −0.0098 0.0108 | 1.78 | 8.018 | 10 |
| 4 | Ca 49 | 0.0130 −0.0102 −0.0113 | 1.91 | 8.545 | 10 |
| 5 | Ca 49 | 0.0137 −0.0098 0.0108 | 2.13 | 9.602 | 10 |
| 6 | O 1 | −0.0130 0.0102 0.0113 | 2.48 | 9.951 | 10 |
| 7 | O 1 | −0.0130 −0.0102 0.0113 | 4.56 | 20.089 | 10 |
| 8 | O 1 | −0.0137 0.0098 −0.0108 | 1.87 | 7.984 | 10 |
| 9 | Ca 49 | −0.0130 0.0102 0.0113 | 1.95 | 8.455 | 11 |
| 10 | Ca 49 | −0.0137 0.0098 −0.0108 | 2.23 | 9.882 | 10 |

## The run that the report quotes

```
DAV:   3    -0.717884511512E+03    0.31254E-01   -0.16868E-01  1144   0.143E+00    0.259E+00
DAV:   4    -0.717883384194E+03    0.11273E-02   -0.19351E-02  1088   0.653E-01    0.886E-01
DAV:   5    -0.717876318020E+03    0.70662E-02   -0.24414E-02  1088   0.450E-01    0.272E-01
DAV:   6    -0.717876389992E+03   -0.71972E-04   -0.40449E-03  1160   0.240E-01    0.146E-01
DAV:   7    -0.717876416328E+03   -0.26336E-04   -0.15226E-04  1136   0.478E-02    0.884E-02
DAV:   8    -0.717876398078E+03    0.18250E-04   -0.11216E-04  1104   0.444E-02    0.227E-02
DAV:   9    -0.717876396039E+03    0.20386E-05   -0.87141E-06   640   0.148E-02
   1 F= -.71787640E+03 E0= -.71787640E+03  d E =-.155084E-30
```

```
  FREE ENERGIE OF THE ION-ELECTRON SYSTEM (eV)
  ---------------------------------------------------
  free  energy   TOTEN  =      -717.87639604 eV

  energy  without entropy=     -717.87639604  energy(sigma->0) =     -717.87639604
 POSITION                                       TOTAL-FORCE (eV/Angst)
 -----------------------------------------------------------------------------------
     13.30599     -1.20791     -2.82138        -0.386078     -0.217066      0.107329
     13.29300     -4.75895     -2.81012         0.009923      0.001135     -0.009132
      6.55633     -2.98855      3.02981         0.010698      0.000873     -0.008468
      9.76532      0.55225     -2.80626         0.011730     -0.001679     -0.008583
      9.76532     -2.98855     -2.80626         0.018574      0.003724     -0.011973
      9.76532     -6.52935     -2.80626         0.011187     -0.000294     -0.010750
      6.23763      2.32265     -2.80240         0.011391     -0.000253     -0.011296
      6.23763     -1.21815     -2.80240         0.011445     -0.000422     -0.010562
      6.23763     -4.75895     -2.80240         0.011480     -0.000158     -0.011120
     16.82069     -6.52935     -2.81398         0.010839      0.000495     -0.010594
     10.08402     -4.75895      3.02595         0.018645      0.003321     -0.012446
     16.82069     -2.98855     -2.81398         0.010891     -0.001942     -0.009578
     19.74195     -4.75895     -5.97487        -0.011838     -0.004270      0.009229
     13.00528     -2.98855     -0.13494        -0.010365      0.004200      0.002848
     13.00528     -6.52936     -0.13494        -0.010895     -0.000983      0.010967
     16.21426     -2.98855     -5.97101        -0.011147     -0.001207      0.009508
      9.47759     -1.21815     -0.13108        -0.009296      0.001499      0.008297
      9.47759     -4.75895     -0.13108        -0.010252      0.000847      0.008278
     12.68658     -1.21815     -5.96715        -0.012686     -0.002274      0.005423
     12.68658     -4.75895     -5.96715        -0.010877     -0.000240      0.011639
      5.94991     -2.98855     -0.12722        -0.012285      0.001986      0.008328
      9.15889      0.55225     -5.96329        -0.011920     -0.000103      0.010316
      9.15889     -2.98855     -5.96329        -0.011320      0.000043      0.011028
      2.42223     -1.21815     -0.12336        -0.013163     -0.000902      0.010335
     11.36981     -0.55225     -5.72430         0.010406     -0.001457     -0.009966
     11.36981     -4.09305     -5.72430         0.011237     -0.000209     -0.009265
      4.63314     -2.32265      0.11564         0.010383      0.000709     -0.009874
      7.84213      1.21815     -5.72044         0.011147      0.002332     -0.012276
      7.84213     -2.32265     -5.72044         0.011619      0.001696     -0.010021
      1.10546     -0.55225      0.11950         0.009843     -0.000591     -0.011757
     11.68851     -2.32265      0.10792         0.010635      0.002348     -0.011521
     11.68851     -5.86345      0.10792         0.012501      0.001043     -0.011040
     18.42518     -4.09305     -5.73202         0.010767     -0.002151     -0.011582
      8.16083     -0.55225      0.11178         0.012733      0.001018     -0.011377
      8.16083     -4.09305      0.11178         0.011932      0.003792     -0.015574
     14.89749     -2.32265     -5.72816         0.010464      0.000228     -0.010308
     11.08209      1.21815     -3.04911        -0.012282     -0.000645      0.012230
     11.08209     -2.32265     -3.04911         0.001984      0.005019      0.016498
     11.08209     -5.86346     -3.04911        -0.010926      0.001106      0.010612
     14.29107     -2.32265     -8.88518        -0.010515      0.000479      0.009627
      7.55440     -0.55225     -3.04525        -0.010597      0.000278      0.009943
      7.55440     -4.09305     -3.04525        -0.010821      0.000536      0.009446
     10.76339     -0.55225     -8.88132        -0.010860      0.000423      0.009433
      4.02672      1.21815     -3.04139        -0.008916      0.000864      0.012403
      4.02672     -2.32265     -3.04139        -0.010673     -0.000879      0.010832
     14.60977     -4.09305     -3.05297        -0.011570      0.002903      0.011163
     14.60977     -7.63386     -3.05297        -0.011660      0.001861      0.010493
     14.60977     -0.55225     -3.05297         0.341053      0.173400     -0.055016
     11.38530     -0.55748     -1.47060         0.019580     -0.009063     -0.017815
     11.38530     -4.09828     -1.47060        -0.003377     -0.008077      0.002186
     11.38530     -7.63908     -1.47060         0.000004     -0.002000      0.000190
      7.85761      1.21292     -1.46674        -0.000848     -0.001455     -0.000536
      7.85761     -2.32788     -1.46674        -0.002527     -0.003137      0.001366
      7.85761     -5.86868     -1.46674        -0.000617     -0.001576      0.002052
     11.06660     -2.32788     -7.30281         0.000194     -0.003692      0.000021
      4.32993     -0.55748     -1.46288        -0.001722     -0.002228     -0.001747
     11.06660      1.21292     -7.30281         0.001007     -0.002949      0.001072
     14.91298     -5.86868     -1.47446         0.000319     -0.004095     -0.000471
      8.17631     -4.09828      4.36547         0.003319     -0.003746     -0.008376
     14.91298     -2.32788     -1.47446         0.001891      0.005544     -0.009060
     12.98979      0.55748     -4.38863         0.008513      0.018531     -0.014923
     12.98979     -2.98332     -4.38863        -0.000416      0.008740     -0.000003
     12.98979     -6.52413     -4.38863         0.000164     -0.000343      0.000016
      9.46211      2.32788     -4.38477         0.000903      0.003340     -0.000452
      9.46211     -1.21292     -4.38477        -0.000351      0.004154     -0.002807
      9.46211     -4.75373     -4.38477         0.000035      0.002245     -0.001581
     12.67109     -1.21292    -10.22085         0.000906      0.002686      0.004674
      5.93442      0.55748     -4.38091        -0.001329      0.000909      0.002823
      5.93442     -2.98332     -4.38091         0.000307      0.003201      0.001504
     16.51747     -4.75372     -4.39249        -0.000167      0.003817      0.000781
      9.78081     -2.98332      1.44744        -0.002685     -0.002199      0.003022
      9.78081     -6.52413      1.44744        -0.005671      0.010959      0.005936
 -----------------------------------------------------------------------------------
    total drift:                                0.000024      0.000215     -0.000791
```

## Frequencies at the wave vectors that the supercell holds, in THz

(0.333, −0.167, 0.333): 3.92 3.92 4.96 4.96 7.27 7.27 8.24 8.24 9.35 9.35 9.70 9.70 10.36 10.36 11.70 11.70 26.71 26.71

(0.000, 0.500, 0.000): 4.01 4.01 6.10 6.10 7.80 7.80 8.51 8.51 9.09 9.09 9.99 9.99 11.03 11.03 11.57 11.57 26.63 26.63

(−0.000, 0.250, 0.500): 4.06 4.06 4.39 5.16 6.86 7.15 7.84 8.23 9.22 9.28 9.81 9.93 10.47 10.75 12.10 13.26 26.67 26.72

(0.333, 0.333, 0.333): 4.32 5.10 5.43 7.07 8.01 8.29 8.35 8.49 8.76 9.28 9.39 9.78 9.91 10.32 10.95 11.90 26.63 26.69

(−0.333, −0.083, 0.167): 4.43 5.00 5.63 6.04 6.83 6.99 7.79 8.29 8.91 9.39 9.46 9.91 10.26 10.64 11.04 12.71 26.60 26.76

Further known sources of error: the electrons' incomplete convergence; the phonons' missing dipole–dipole term.
